# A search for the whole electrode reaction for F1-1: Nb2V6SnO21

Its self-consistent runs, the preliminary ones and those for corrections included. Energies and band edges depend on the cutoff and k-points, and different programs and functionals share no zero
| Program | Functional | Cutoff (eV) | Cell | Å³/atom | k-points | Energy (eV) | Pressure (GPa) | Largest force (eV/Å) |
| --- | --- | --- | --- | --- | --- | --- | --- | --- |
| VASP | r2scan+rvv10 (spin) | 500 | Sn2O4 | 12.091 | 15 | −83.33456 |  | 0.0493 |
| VASP | r2scan+rvv10 | 600 | Sn2O4 | 12.034 | 12 | −83.33603 | −0.226 | 0.0032 |
| VASP | r2scan+rvv10 | 600 | Sn2O4 | 12.034 | 42 | −83.34061 | −0.148 | 0.0051 |
| VASP | r2scan+rvv10 (spin) | 500 | V2O4 | 9.779 | 15 | −70.80992 |  | 0.0015 |
| VASP | r2scan+rvv10 (spin) | 600 | V2O4 | 9.656 | 24 | −70.82915 | 0.282 | 0.0129 |
| VASP | r2scan+rvv10 | 500 | V2O4 | 9.656 | 36 | −70.33132 |  | 0.1467 |
| VASP | r2scan+rvv10 (spin) | 500 | V2O4 | 9.656 | 36 | −70.79242 |  | 0.0370 |
| VASP | r2scan+rvv10 (spin) | 500 | V2O4 | 9.656 | 36 | −70.51815 |  | 0.0458 |
| VASP | r2scan+rvv10 (spin) | 500 | V4O8 | 9.656 | 20 | −141.09201 |  | 0.5440 |
| VASP | r2scan+rvv10 (spin) | 500 | V4O8 | 9.656 | 28 | −141.24445 |  | 0.0790 |
| VASP | r2scan+rvv10 (spin) | 500 | V4O8 | 9.656 | 18 | −141.09711 |  | 0.5009 |
| VASP | r2scan+rvv10 (spin) | 500 | V2O4 | 9.656 | 36 | −70.79461 |  | 0.0437 |
| VASP | r2scan+rvv10 (spin) | 600 | V4O8 | 9.644 | 15 | −141.08275 | 0.143 | 0.0160 |
| VASP | r2scan+rvv10 (spin) | 600 | V2O4 | 9.656 | 90 | −70.82967 | 0.249 | 0.0399 |
| VASP | r2scan+rvv10 (spin) | 600 | V4O8 | 9.644 | 50 | −141.08180 | 0.193 | 0.0175 |
| VASP | r2scan+rvv10 (spin) | 600 | V4O8 | 9.704 | 15 | −141.38358 | 0.291 | 0.0305 |
| VASP | r2scan+rvv10 (spin) | 600 | V4O8 | 9.704 | 30 | −141.38592 | 0.295 | 0.0263 |
| VASP | r2scan+rvv10 (spin) | 500 | V4O10 | 18.057 | 10 | −154.86700 |  | 1.0012 |
| VASP | r2scan+rvv10 | 600 | V4O10 | 12.312 | 6 | −155.91016 | −0.062 | 0.0277 |
| VASP | r2scan+rvv10 | 600 | V4O10 | 12.323 | 8 | −155.91114 | −0.015 | 0.0072 |
| VASP | r2scan+rvv10 | 600 | V4O10 | 12.323 | 33 | −155.91135 | 0.028 | 0.0100 |
| VASP | r2scan+rvv10 (spin) | 500 | Nb2V2O10 | 13.698 | 8 | −179.35184 |  | 0.7982 |
| VASP | r2scan+rvv10 | 600 | Nb2V2O10 | 12.804 | 7 | −179.56826 | −0.214 | 0.0216 |
| VASP | r2scan+rvv10 | 600 | Nb2V2O10 | 12.804 | 26 | −179.57915 | −0.222 | 0.0315 |
| VASP | r2scan+rvv10 (spin) | 500 | Li2O1 | 7.961 | 16 | −19.90133 |  | 0.0000 |
| VASP | r2scan+rvv10 | 600 | Li2O1 | 7.968 | 10 | −19.90801 | 0.002 | 0.0000 |
| VASP | r2scan+rvv10 | 600 | Li2O1 | 7.968 | 35 | −19.90823 | 0.003 | 0.0000 |
| VASP | r2scan+rvv10 (spin) | 500 | Li30Sn8 | 18.597 | 3 | −331.44023 |  | 0.0499 |
| VASP | r2scan+rvv10 | 600 | Li30Sn8 | 18.611 | 4 | −331.71200 | 0.066 | 0.0054 |
| VASP | r2scan+rvv10 | 600 | Li30Sn8 | 18.611 | 8 | −331.67468 | −0.027 | 0.0121 |
| VASP | r2scan+rvv10 (spin) | 500 | Nb2V4 | 15.120 | 8 | −115.24966 |  | 0.0000 |
| VASP | r2scan+rvv10 (spin) | 600 | Nb2V4 | 14.977 | 10 | −115.37142 | 0.124 | 0.0000 |
| VASP | r2scan+rvv10 | 500 | Nb2V4 | 14.977 | 20 | −115.28448 |  | 0.0000 |
| VASP | r2scan+rvv10 (spin) | 500 | Nb2V4 | 14.977 | 20 | −115.28452 |  | 0.0000 |
| VASP | r2scan+rvv10 (spin) | 500 | Nb2V4 | 14.977 | 20 | −115.28459 |  | 0.0000 |
| VASP | r2scan+rvv10 (spin) | 500 | Nb2V4 | 14.977 | 40 | −115.28445 |  | 0.0000 |
| VASP | r2scan+rvv10 (spin) | 500 | Nb4V8 | 14.977 | 32 | −230.55526 |  | 0.0020 |
| VASP | r2scan+rvv10 (spin) | 500 | Nb2V4 | 14.977 | 22 | −115.27855 |  | 0.0000 |
| VASP | r2scan+rvv10 (spin) | 500 | Nb2V4 | 14.977 | 22 | −115.27933 |  | 0.0000 |
| VASP | r2scan+rvv10 (spin) | 600 | Nb2V4 | 14.977 | 29 | −115.34941 | 0.086 | 0.0000 |
| VASP | r2scan+rvv10 (spin) | 500 | Li16O8 | 7.962 | 12 | −159.20865 |  | 0.0279 |
| VASP | r2scan+rvv10 | 600 | Li16O8 | 7.965 | 8 | −159.26018 | −0.021 | 0.0316 |
| VASP | r2scan+rvv10 | 600 | Li16O8 | 7.965 | 27 | −159.26097 | −0.023 | 0.0314 |
| VASP | r2scan+rvv10 (spin) | 500 | Li14Sn4 | 17.565 | 8 | −161.37037 |  | 0.0787 |
| VASP | r2scan+rvv10 | 600 | Li14Sn4 | 17.580 | 11 | −161.52175 | 0.005 | 0.0246 |
| VASP | r2scan+rvv10 | 600 | Li14Sn4 | 17.580 | 33 | −161.52746 | −0.128 | 0.0594 |
| VASP | r2scan+rvv10 (spin) | 500 | V1 | 13.264 | 20 | −15.80041 |  | 0.0000 |
| VASP | r2scan+rvv10 | 600 | V1 | 13.171 | 56 | −15.80144 | 0.162 | 0.0000 |
| VASP | r2scan+rvv10 (spin) | 500 | V1 | 13.171 | 120 | −15.79178 |  | 0.0000 |
| VASP | r2scan+rvv10 | 500 | V1 | 13.171 | 120 | −15.79178 |  | 0.0000 |
| VASP | r2scan+rvv10 (spin) | 500 | V2 | 13.171 | 70 | −31.56998 |  | 0.0000 |
| VASP | r2scan+rvv10 | 500 | V1 | 13.171 | 125 | −15.78617 |  | 0.0000 |
| VASP | r2scan+rvv10 (spin) | 500 | V2 | 13.171 | 333 | −31.57490 |  | 0.0000 |
| VASP | r2scan+rvv10 | 500 | V1 | 13.171 | 145 | −15.78752 |  | 0.0000 |
| VASP | r2scan+rvv10 | 600 | V1 | 13.171 | 286 | −15.80211 | −0.009 | 0.0000 |
